# Excerpts of the DFT runs: Ca2GaBr3O10

Calculated with VASP (r²SCAN+rVV10).

The nominal charges in Ca2GaBr3O10 are Ca +2, Ga +1, Br +5 and O -2.

VASP, the last line of OSZICAR for every state that had DFT:
polymorph S1, state S1, 32 atoms: 1 F= -.30038184E+03 E0= -.30038184E+03  d E =-.603747E-35  mag=    16.0000
    E0 / atoms = -300.38184 / 32 = -9.38693 eV
polymorph S2, state S2, 32 atoms: 1 F= -.30037304E+03 E0= -.30037304E+03  d E =-.251060E-27  mag=    16.0000
    E0 / atoms = -300.37304 / 32 = -9.38666 eV
polymorph S5, state S5, 32 atoms: 1 F= -.30035613E+03 E0= -.30035613E+03  d E =-.823212E-21  mag=    16.0000
    E0 / atoms = -300.35613 / 32 = -9.38613 eV
polymorph S4, state S4, 32 atoms: 1 F= -.30034009E+03 E0= -.30034009E+03  d E =-.300811E-36  mag=    16.0000
    E0 / atoms = -300.34009 / 32 = -9.38563 eV
polymorph S6, state S6, 32 atoms: 1 F= -.30033242E+03 E0= -.30033242E+03  d E =-.101110E-15  mag=    16.0000
    E0 / atoms = -300.33242 / 32 = -9.38539 eV
polymorph S15, state S15, 64 atoms: 1 F= -.60062105E+03 E0= -.60062105E+03  d E =-.338391E-34  mag=    32.0000
    E0 / atoms = -600.62105 / 64 = -9.38470 eV
polymorph S8, state S8, 32 atoms: 1 F= -.30030933E+03 E0= -.30030933E+03  d E =-.117301E-33  mag=    16.0000
    E0 / atoms = -300.30933 / 32 = -9.38467 eV
polymorph S3, state S3, 32 atoms: 1 F= -.30030789E+03 E0= -.30030789E+03  d E =-.742706E-36  mag=    16.0000
    E0 / atoms = -300.30789 / 32 = -9.38462 eV
polymorph S7, state S7, 32 atoms: 1 F= -.30030423E+03 E0= -.30030423E+03  d E =-.109017E-10  mag=    16.0000
    E0 / atoms = -300.30423 / 32 = -9.38451 eV
polymorph S14, state S14, 64 atoms: 1 F= -.60057406E+03 E0= -.60057406E+03  d E =-.249051E-34  mag=    32.0000
    E0 / atoms = -600.57406 / 64 = -9.38397 eV
polymorph S12, state S12, 64 atoms: 1 F= -.60056814E+03 E0= -.60056814E+03  d E =-.823999E-29  mag=    32.0000
    E0 / atoms = -600.56814 / 64 = -9.38388 eV
polymorph S36, state S36, 32 atoms: 1 F= -.30024166E+03 E0= -.30024166E+03  d E =-.759398E-29  mag=    16.0000
    E0 / atoms = -300.24166 / 32 = -9.38255 eV
polymorph S64, state S64, 32 atoms: 1 F= -.29997823E+03 E0= -.29997823E+03  d E =-.188969E-22  mag=    16.0000
    E0 / atoms = -299.97823 / 32 = -9.37432 eV
polymorph S69, state S69, 32 atoms: 1 F= -.29992683E+03 E0= -.29992683E+03  d E =-.447742E-20  mag=    16.0000
    E0 / atoms = -299.92683 / 32 = -9.37271 eV
polymorph S216, state S216, 32 atoms: 1 F= -.29933587E+03 E0= -.29933587E+03  d E =-.920444E-41  mag=    14.0000
    E0 / atoms = -299.33587 / 32 = -9.35425 eV
polymorph S267, state S267, 32 atoms: 1 F= -.29930092E+03 E0= -.29930092E+03  d E =-.392750E-11  mag=    16.0000
    E0 / atoms = -299.30092 / 32 = -9.35315 eV
The same for the competing phases that are in no reaction up to 1200 K:
Ca4Br6O, 22 atoms: 1 F= -.31672190E+03 E0= -.31672190E+03  d E =-.126392E-22
    E0 / atoms = -316.72190 / 22 = -14.39645 eV
CaBr2 (a lone molecule), 3 atoms: 1 F= -.41576115E+02 E0= -.41576115E+02  d E =-.830931E-41
    E0 / atoms = -41.57612 / 3 = -13.85871 eV

VASP's OSZICAR for state S15:
       N       E                     dE             d eps       ncg     rms          rms(c)
DAV:   1     0.643191501473E+04    0.64319E+04   -0.21945E+05 12080   0.169E+03
DAV:   2     0.441781103663E+03   -0.59901E+04   -0.57579E+04 16408   0.677E+02
DAV:   3    -0.679956986224E+03   -0.11217E+04   -0.10799E+04 20000   0.308E+02
DAV:   4    -0.773776997209E+03   -0.93820E+02   -0.84908E+02 20504   0.111E+02
DAV:   5    -0.781739376513E+03   -0.79624E+01   -0.77077E+01 20848   0.242E+01
DAV:   6    -0.782506160393E+03   -0.76678E+00   -0.75500E+00 20952   0.713E+00    0.450E+01
DAV:   7    -0.611802784102E+03    0.17070E+03   -0.39886E+01 19000   0.329E+01    0.324E+01
DAV:   8    -0.601163344621E+03    0.10639E+02   -0.80781E+01 21528   0.327E+01    0.265E+01
DAV:   9    -0.602712760021E+03   -0.15494E+01   -0.11914E+01 18984   0.107E+01    0.240E+01
DAV:  10    -0.602092349242E+03    0.62041E+00   -0.88557E+00 20096   0.133E+01    0.157E+01
DAV:  11    -0.601786479719E+03    0.30587E+00   -0.79318E+00 18176   0.805E+00    0.911E+00
DAV:  12    -0.601387596538E+03    0.39888E+00   -0.75249E-01 21352   0.371E+00    0.693E+00
DAV:  13    -0.600931676626E+03    0.45592E+00   -0.13716E+00 22112   0.418E+00    0.342E+00
DAV:  14    -0.600895897458E+03    0.35779E-01   -0.21102E-01 19072   0.151E+00    0.258E+00
DAV:  15    -0.600711000612E+03    0.18490E+00   -0.21876E-01 20832   0.306E+00    0.105E+00
DAV:  16    -0.600717967332E+03   -0.69667E-02   -0.26045E-01 20416   0.139E+00    0.120E+00
DAV:  17    -0.600669194630E+03    0.48773E-01   -0.37817E-02 19736   0.793E-01    0.104E+00
DAV:  18    -0.600644491559E+03    0.24703E-01   -0.46654E-02 19472   0.114E+00    0.142E+00
DAV:  19    -0.600635157114E+03    0.93344E-02   -0.23288E-02 19392   0.568E-01    0.112E+00
DAV:  20    -0.600622057826E+03    0.13099E-01   -0.34943E-02 20200   0.646E-01    0.605E-01
DAV:  21    -0.600621376089E+03    0.68174E-03   -0.92812E-03 19160   0.282E-01    0.343E-01
DAV:  22    -0.600621314789E+03    0.61300E-04   -0.14226E-03 19888   0.139E-01    0.230E-01
DAV:  23    -0.600621152254E+03    0.16254E-03   -0.54926E-04 19088   0.910E-02    0.163E-01
DAV:  24    -0.600621107407E+03    0.44847E-04   -0.22187E-04 16984   0.607E-02    0.109E-01
DAV:  25    -0.600621061664E+03    0.45743E-04   -0.23530E-04 16104   0.595E-02    0.535E-02
DAV:  26    -0.600621047075E+03    0.14588E-04   -0.15318E-04 15504   0.496E-02
   1 F= -.60062105E+03 E0= -.60062105E+03  d E =-.338391E-34  mag=    32.0000

VASP's OUTCAR for state S15, positions and forces, with the atoms in the order O O O O O O O O O O O O O O O O O O O O O O O O O O O O O O O O O O O O O O O O Ca Ca Ca Ca Ca Ca Ca Ca Ga Ga Ga Ga Br Br Br Br Br Br Br Br Br Br Br Br:
 POSITION                                       TOTAL-FORCE (eV/Angst)
 -----------------------------------------------------------------------------------
      2.49012      3.35247      0.20633         0.000096      0.002725     -0.000424
      6.84046      2.92211      1.81063         0.005639     -0.004435      0.004736
      1.54137      3.36031     11.72917         0.029304     -0.015353      0.015091
     -0.82979      1.97610     12.90694        -0.006953      0.003817      0.003507
      4.59734      4.45058     14.07922        -0.008806     -0.004572     -0.005095
      3.25762      0.72478      1.90857        -0.003552     -0.002593     -0.000129
      3.13944      0.31740     13.76694        -0.002204      0.008763     -0.001517
      3.97535      4.03502      2.65796        -0.002125     -0.001062      0.001693
     -1.81658      2.34929     13.49558         0.008000     -0.006100     -0.005832
      2.55774      3.01147     12.28080        -0.022180      0.008391     -0.014943
      1.59182      3.02829      0.94627        -0.002793     -0.002084      0.002531
     -0.80541      2.42548      2.59421        -0.005928      0.003441     -0.005114
      4.37630      4.95659      1.98785         0.004095      0.003164     -0.003478
      3.82851      1.09073     14.38932         0.002026     -0.008850     -0.001091
      0.08128      0.38370      0.06687         0.004152      0.003509      0.005926
      2.32504      0.39787      2.60420         0.003662      0.002636     -0.000915
      7.00620      0.63164      7.81907         0.000770     -0.000147      0.004785
     -0.42837      4.26744      7.67281        -0.000020      0.000568      0.004567
      5.43622      3.00760      7.81280         0.001219     -0.000329      0.004737
      4.23074      0.04746      7.69352         0.000855      0.000024      0.004179
      0.68420      8.53024      0.19338        -0.015609     -0.002293      0.015927
      5.08823      8.25428      1.84450        -0.010207      0.003804     -0.012821
     -0.26587      8.52247     11.70209         0.008079     -0.006635      0.002425
     -2.66399      7.23219     12.92244         0.013522     -0.006103     -0.007931
      2.77928      9.69328     14.03419        -0.006686     -0.005233     -0.008462
      1.40441      5.90760      1.87422        -0.010664     -0.002602      0.010668
      1.45759      5.56271     13.78273         0.120610      0.162998      0.153685
      2.17269      9.26161      2.62960        -0.003158     -0.005026      0.004227
     -3.69165      7.50236     13.49654        -0.013087      0.005603      0.004270
      0.75125      8.21801     12.27765        -0.003340      0.004961     -0.003894
     -0.22975      8.25861      0.93576         0.016394      0.002038     -0.014994
     -2.62226      7.61155      2.58125         0.007937     -0.005643      0.010910
      2.56691     10.17376      1.94300         0.004878      0.006391     -0.005967
      2.06846      6.31685     14.50806        -0.126638     -0.160640     -0.153025
     -1.75175      5.59477      0.07889         0.008808      0.003395      0.005538
      0.49698      5.59004      2.60662         0.012299      0.005703     -0.011366
      5.18969      5.84331      7.79849         0.001231     -0.000510      0.004529
     -2.24458      9.47624      7.65792         0.000563      0.002249      0.004253
      3.62024      8.21779      7.79207        -0.000617      0.000016      0.003167
      2.41611      5.25488      7.67106        -0.000651      0.000823      0.004706
      2.50743      0.42297      6.22222         0.000904     -0.001223      0.001688
     -0.96501      2.43308      6.37563         0.002179      0.001959     -0.002571
      1.04019      4.61883      9.36081         0.000412      0.000483     -0.002785
      3.98010      4.15032      6.38225        -0.002692      0.000312      0.000035
      0.69198      5.63158      6.19857         0.001073     -0.001354      0.001207
     -2.78140      7.64573      6.35543         0.001259      0.001254     -0.001146
     -0.77659      9.82556      9.34805         0.000969      0.000843      0.000697
      2.15944      9.36054      6.36952        -0.000914     -0.000038     -0.000982
      5.35190      1.27506      8.44940        -0.002274     -0.001177     -0.002899
     -2.07058      4.53939      8.42625        -0.002205     -0.000652     -0.004457
      3.53428      6.48522      8.42782         0.001708     -0.000586     -0.006419
     -3.88740      9.74819      8.41026        -0.002418     -0.003135     -0.006305
     -1.64484      4.60088     10.75002        -0.000382      0.001203      0.003595
      1.57945      3.09768      4.97530         0.000756     -0.004646     -0.000525
      4.96472      1.52256      4.89625         0.004047      0.010426     -0.006716
     -0.10263     -0.23330      4.90086         0.000674      0.002721     -0.004345
      4.99808      1.02369     10.77101        -0.011563      0.004090      0.007127
      1.93474      2.08272      8.60636         0.001432      0.001955      0.002107
     -3.46198      9.79561     10.73388         0.005101      0.000223      0.008816
     -0.23795      8.31544      4.95335        -0.003057     -0.012972     -0.002376
      3.14768      6.73715      4.87404        -0.001143      0.001818     -0.004498
     -1.91895      4.97412      4.88109        -0.000865      0.001702     -0.003739
      3.17263      6.24279     10.74895        -0.000117      0.001138      0.003752
      0.12785      7.29816      8.57411        -0.001807      0.000848      0.001682
 -----------------------------------------------------------------------------------
    total drift:                                0.005474     -0.022009     -0.009289
